# Self-consistent phonons for S41: LiGaPdI4

Its self-consistent runs, the preliminary ones and those for corrections included. Energies and band edges depend on the cutoff and k-points, and different programs and functionals share no zero. A gap that is reported also takes in k-points off these meshes
| Program | Functional | Cutoff (eV) | Cell | Å³/atom | k-points | Energy (eV) | Band edges on its mesh (eV) | Pressure (GPa) | Largest force (eV/Å) |
| --- | --- | --- | --- | --- | --- | --- | --- | --- | --- |
| Our DFT code | r2scan+rvv10 | 500 | Li2Pd2Ga2I8 | 30.939 | 9 | −82173.54034 | 6.1403 7.2831 | −0.140 | 0.0239 |
| Our DFT code | r2scan+rvv10 | 500 | Li2Pd2Ga2I8 | 30.772 | 9 | −82173.54137 | 6.2162 7.3585 | −0.001 | 0.0006 |
| Our DFT code | r2scan+rvv10 | 500 | Li2Pd2Ga2I8 | 30.772 | 30 | −82173.54215 | 6.2160 7.2774 | −0.002 | 0.0019 |
| Our DFT code | r2scan+rvv10 | 500 | Li2Pd2Ga2I8 | 30.772 | 12 | −82173.54462 | 6.0415 7.2908 | −0.006 | 0.0025 |
| Our DFT code | r2scan+rvv10 | 500 | Li4Pd4Ga4I16 | 32.098 | 6 | −164345.55396 | 5.5501 6.7199 | −0.379 | 1.0769 |
| Our DFT code | r2scan+rvv10 | 500 | Li4Pd4Ga4I16 | 32.098 | 6 | −164345.78621 | 5.5498 6.6917 | −0.211 | 1.5240 |
| Our DFT code | r2scan+rvv10 | 500 | Li4Pd4Ga4I16 | 32.098 | 6 | −164345.93482 | 5.6300 6.8427 | 0.007 | 1.1668 |
| Our DFT code | r2scan+rvv10 | 500 | Li4Pd4Ga4I16 | 32.098 | 6 | −164345.70958 | 5.4611 6.6789 | 0.294 | 1.3093 |
| Our DFT code | r2scan+rvv10 | 500 | Li4Pd4Ga4I16 | 32.098 | 6 | −164345.82648 | 5.5797 6.7188 | −0.172 | 1.1819 |
| Our DFT code | r2scan+rvv10 | 500 | Li4Pd4Ga4I16 | 32.098 | 6 | −164345.97798 | 5.6325 6.7774 | −0.242 | 1.2716 |
| Our DFT code | r2scan+rvv10 | 500 | Li4Pd4Ga4I16 | 32.098 | 6 | −164345.80921 | 5.6516 6.7859 | 0.004 | 2.0316 |
| Our DFT code | r2scan+rvv10 | 500 | Li4Pd4Ga4I16 | 32.098 | 6 | −164345.91682 | 5.6242 6.7745 | −0.300 | 1.4343 |
| Our DFT code | r2scan+rvv10 | 500 | Li4Pd4Ga4I16 | 32.098 | 6 | −164345.47818 | 5.6923 6.6330 | −0.328 | 1.8065 |
| Our DFT code | r2scan+rvv10 | 500 | Li4Pd4Ga4I16 | 32.098 | 6 | −164345.55985 | 5.6763 6.8416 | −0.147 | 1.2256 |
| Our DFT code | r2scan+rvv10 | 500 | Li4Pd4Ga4I16 | 32.098 | 6 | −164345.83352 | 5.6039 6.7231 | 0.081 | 1.3631 |
| Our DFT code | r2scan+rvv10 | 500 | Li4Pd4Ga4I16 | 32.098 | 6 | −164345.53533 | 5.5705 6.7599 | 0.113 | 1.5978 |
| Our DFT code | r2scan+rvv10 | 500 | Li4Pd4Ga4I16 | 32.098 | 6 | −164346.04558 | 5.5242 6.7593 | −0.031 | 1.3000 |
| Our DFT code | r2scan+rvv10 | 500 | Li4Pd4Ga4I16 | 32.098 | 6 | −164345.87452 | 5.5506 6.6891 | −0.485 | 1.6633 |
